# The filling of voids for S1: MnAsTe4F

Its self-consistent runs, the preliminary ones and those for corrections included. Energies and band edges depend on the cutoff and k-points, and different programs and functionals share no zero
| Program | Functional | Cutoff (eV) | Cell | Å³/atom | k-points | Energy (eV) | Pressure (GPa) | Largest force (eV/Å) |
| --- | --- | --- | --- | --- | --- | --- | --- | --- |
| VASP | r2scan+rvv10 (spin) | 600 | Mn2As2Te8F2 | 26.633 | 8 | −277.26250 | −0.021 | 0.0178 |
| VASP | r2scan+rvv10 (spin) | 600 | Mn2As2Te8F2 | 26.633 | 36 | −277.29263 | −0.025 | 0.0776 |
| VASP | r2scan+rvv10 (spin) | 500 | Mn2As2Te8F2Li2 | 25.480 | 10 | −288.74756 |  | 0.3400 |
| VASP | r2scan+rvv10 (spin) | 600 | Mn2As2Te8F2Li2 | 25.424 | 10 | −288.86053 | 0.055 | 0.0400 |
| VASP | r2scan+rvv10 (spin) | 600 | Mn2As2Te8F2Li2 | 25.424 | 52 | −288.82676 | 0.101 | 0.0621 |
| VASP | r2scan+rvv10 (spin) | 500 | Mn2As2Te8F2Li2 | 26.566 | 10 | −288.22412 |  | 0.3560 |
| VASP | r2scan+rvv10 (spin) | 600 | Mn2As2Te8F2Li2 | 26.967 | 10 | −288.35256 | 0.001 | 0.0191 |
| VASP | r2scan+rvv10 (spin) | 600 | Mn2As2Te8F2Li2 | 26.967 | 52 | −288.37855 | −0.029 | 0.0566 |
| VASP | r2scan+rvv10 (spin) | 500 | Mn2As2Te8F2Li2 | 25.424 | 10 | −288.83644 |  | 0.0330 |
| VASP | r2scan+rvv10 (spin) | 600 | Mn2As2Te8F2Li2 | 25.444 | 14 | −288.83887 | 0.010 | 0.0124 |
| VASP | r2scan+rvv10 (spin) | 600 | Mn2As2Te8F2Li2 | 25.444 | 52 | −288.83010 | 0.046 | 0.0349 |
| VASP | r2scan+rvv10 (spin) | 500 | Mn2As2Te8F2Li2 | 25.444 | 14 | −288.83093 |  | 0.0396 |
| VASP | r2scan+rvv10 (spin) | 500 | Mn2As2Te8F2Li2 | 25.444 | 14 | −288.81427 |  | 0.0178 |
| VASP | r2scan+rvv10 (spin) | 500 | Mn4As4Te16F4Li4 | 25.444 | 8 | −577.67975 |  | 0.0375 |
| VASP | r2scan+rvv10 (spin) | 500 | Mn2As2Te8F2Li2 | 25.444 | 16 | −288.80513 |  | 0.0339 |
| VASP | r2scan+rvv10 (spin) | 500 | Mn4As4Te16F4Li4 | 25.444 | 8 | −577.68272 |  | 0.0382 |
| VASP | r2scan+rvv10 (spin) | 500 | Mn2As2Te8F2Li2 | 25.444 | 16 | −288.80737 |  | 0.0293 |
| VASP | r2scan+rvv10 (spin) | 500 | Mn4As4Te16F4Li4 | 25.444 | 8 | −577.68362 |  | 0.0386 |
| VASP | r2scan+rvv10 (spin) | 500 | Mn2As2Te8F2Li2 | 25.444 | 16 | −288.80867 |  | 0.0303 |
| VASP | r2scan+rvv10 (spin) | 500 | Mn4As4Te16F4Li4 | 25.444 | 8 | −577.66828 |  | 0.0276 |
| VASP | r2scan+rvv10 (spin) | 500 | Mn2As2Te8F2Li2 | 25.444 | 16 | −288.80900 |  | 0.0277 |
| VASP | r2scan+rvv10 (spin) | 500 | Mn4As4Te16F4Li4 | 25.444 | 8 | −577.66732 |  | 0.0298 |
| VASP | r2scan+rvv10 (spin) | 500 | Mn4As4Te16F4Li4 | 25.444 | 8 | −577.63117 |  | 0.0587 |
| VASP | r2scan+rvv10 (spin) | 500 | Mn2As2Te8F2Li2 | 25.444 | 14 | −288.80811 |  | 0.0196 |
| VASP | r2scan+rvv10 (spin) | 500 | Mn4As4Te16F4Li4 | 25.444 | 8 | −577.58737 |  | 0.0558 |
| VASP | r2scan+rvv10 (spin) | 500 | Mn2As2Te8F2Li2 | 25.444 | 14 | −288.77793 |  | 0.0552 |
| VASP | r2scan+rvv10 (spin) | 500 | Mn4As4Te16F4Li4 | 25.444 | 8 | −577.63860 |  | 0.0403 |
| VASP | r2scan+rvv10 (spin) | 600 | Mn2As2Te8F2Li2 | 25.444 | 32 | −288.82940 | 0.048 | 0.0256 |
| VASP | r2scan+rvv10 (spin) | 600 | Mn4As4Te16F4Li4 | 25.444 | 19 | −577.72485 | −0.015 | 0.0402 |
| VASP | r2scan+rvv10 (spin) | 600 | Mn2As2Te8F2Li2 | 25.444 | 37 | −288.82941 | 0.037 | 0.0310 |
| VASP | r2scan+rvv10 (spin) | 500 | Te6As4 | 30.894 | 9 | −208.63854 |  | 0.1947 |
| VASP | r2scan+rvv10 | 600 | Te6As4 | 29.605 | 9 | −208.73645 | −0.020 | 0.0151 |
| VASP | r2scan+rvv10 | 600 | Te6As4 | 29.605 | 29 | −208.77343 | −0.001 | 0.0974 |
| VASP | r2scan+rvv10 (spin) | 500 | Li1F1 | 8.176 | 20 | −13.27824 |  | 0.0000 |
| VASP | r2scan+rvv10 | 600 | Li1F1 | 7.865 | 16 | −13.28396 | 0.098 | 0.0000 |
| VASP | r2scan+rvv10 | 600 | Li1F1 | 7.865 | 56 | −13.28395 | −0.220 | 0.0000 |
| VASP | r2scan+rvv10 (spin) | 500 | Mn1Te2 | 28.590 | 12 | −67.66886 |  | 0.1102 |
| VASP | r2scan+rvv10 (spin) | 600 | Mn1Te2 | 26.371 | 24 | −67.75947 | −0.021 | 0.0014 |
| VASP | r2scan+rvv10 (spin) | 600 | Mn1Te2 | 26.341 | 24 | −67.75934 | −0.006 | 0.0045 |
| VASP | r2scan+rvv10 (spin) | 500 | Mn2Te4 | 26.341 | 78 | −135.31860 |  | 0.0930 |
| VASP | r2scan+rvv10 (spin) | 500 | Mn1Te2 | 26.341 | 65 | −67.76427 |  | 0.0198 |
| VASP | r2scan+rvv10 (spin) | 500 | Mn1Te2 | 26.341 | 50 | −67.76738 |  | 0.0297 |
| VASP | r2scan+rvv10 (spin) | 500 | Mn2Te4 | 26.341 | 25 | −135.35837 |  | 0.1748 |
| VASP | r2scan+rvv10 (spin) | 500 | Mn2Te4 | 26.341 | 66 | −135.28787 |  | 0.0666 |
| VASP | r2scan+rvv10 (spin) | 600 | Mn1Te2 | 26.341 | 173 | −67.77096 | 0.084 | 0.0044 |
| VASP | r2scan+rvv10 (spin) | 500 | Mn1Te2 | 28.590 | 40 | −67.71774 |  | 0.1965 |
| VASP | r2scan+rvv10 (spin) | 500 | Mn2Te4 | 28.590 | 78 | −135.26511 |  | 0.1144 |
| VASP | r2scan+rvv10 (spin) | 500 | Mn1Te2 | 28.590 | 65 | −67.71572 |  | 0.1742 |
| VASP | r2scan+rvv10 (spin) | 600 | Mn4As4Te16F4Li4 | 25.444 | 19 | −577.72484 | −0.001 | 0.0390 |
